# A search for the first reaction for F1-1: TaBi6SbF40

Its self-consistent runs, the preliminary ones and those for corrections included. Energies and band edges depend on the cutoff and k-points, and different programs and functionals share no zero
| Program | Functional | Cutoff (eV) | Cell | Å³/atom | k-points | Energy (eV) | Pressure (GPa) | Largest force (eV/Å) |
| --- | --- | --- | --- | --- | --- | --- | --- | --- |
| VASP | r2scan+rvv10 (spin) | 500 | Bi1F5 | 15.939 | 9 | −83.63729 |  | 0.0761 |
| VASP | r2scan+rvv10 | 600 | Bi1F5 | 14.090 | 9 | −83.69603 | −0.001 | 0.0054 |
| VASP | r2scan+rvv10 | 600 | Bi1F5 | 14.090 | 42 | −83.69678 | −0.023 | 0.0066 |
| VASP | r2scan+rvv10 (spin) | 500 | Ta4F20 | 15.264 | 8 | −342.43055 |  | 0.1129 |
| VASP | r2scan+rvv10 | 600 | Ta4F20 | 13.170 | 6 | −342.61875 | 0.037 | 0.0052 |
| VASP | r2scan+rvv10 | 600 | Ta4F20 | 13.170 | 24 | −342.61932 | 0.049 | 0.0048 |
| VASP | r2scan+rvv10 (spin) | 500 | Sb3Bi1F20 | 15.453 | 8 | −245.15106 |  | 0.1568 |
| VASP | r2scan+rvv10 | 600 | Sb3Bi1F20 | 13.288 | 6 | −245.37985 | 0.013 | 0.0089 |
| VASP | r2scan+rvv10 | 600 | Sb3Bi1F20 | 13.320 | 6 | −245.38111 | −0.036 | 0.0146 |
| VASP | r2scan+rvv10 | 600 | Sb3Bi1F20 | 13.320 | 24 | −245.38088 | −0.080 | 0.0149 |
| VASP | r2scan+rvv10 (spin) | 500 | Ca10F5 | 28.522 | 6 | −161.09037 |  | 0.1512 |
| VASP | r2scan+rvv10 (spin) | 600 | Ca10F5 | 28.145 | 13 | −161.16097 | 0.004 | 0.0221 |
| VASP | r2scan+rvv10 | 500 | Ca10F5 | 28.145 | 21 | −160.84764 |  | 0.0898 |
| VASP | r2scan+rvv10 (spin) | 500 | Ca10F5 | 28.145 | 21 | −161.13116 |  | 0.0375 |
| VASP | r2scan+rvv10 (spin) | 600 | Ca10F5 | 28.145 | 36 | −161.15310 | −0.016 | 0.0383 |
| VASP | r2scan+rvv10 (spin) | 500 | Ca2F6 | 11.819 | 18 | −65.28829 |  | 0.0969 |
| VASP | r2scan+rvv10 (spin) | 600 | Ca2F6 | 11.754 | 32 | −65.27925 | −0.020 | 0.0066 |
| VASP | r2scan+rvv10 | 500 | Ca2F6 | 11.754 | 48 | −65.31796 |  | 0.0132 |
| VASP | r2scan+rvv10 (spin) | 500 | Ca2F6 | 11.754 | 48 | −65.28390 |  | 0.0110 |
| VASP | r2scan+rvv10 (spin) | 500 | Ca2F6 | 11.754 | 48 | −65.28541 |  | 0.0081 |
| VASP | r2scan+rvv10 (spin) | 500 | Ca2F6 | 11.754 | 48 | −65.31796 |  | 0.0141 |
| VASP | r2scan+rvv10 (spin) | 500 | Ca4F12 | 11.754 | 42 | −130.63603 |  | 0.0121 |
| VASP | r2scan+rvv10 (spin) | 500 | Ca2F6 | 11.754 | 53 | −65.28646 |  | 0.0108 |
| VASP | r2scan+rvv10 (spin) | 500 | Ca4F12 | 11.754 | 28 | −130.64431 |  | 0.0169 |
| VASP | r2scan+rvv10 | 600 | Ca2F6 | 11.754 | 138 | −65.28955 | −0.586 | 0.0094 |
| VASP | r2scan+rvv10 (spin) | 500 | Ca1F2 | 13.533 | 10 | −30.16720 |  | 0.0000 |
| VASP | r2scan+rvv10 | 600 | Ca1F2 | 13.219 | 8 | −30.17696 | 0.033 | 0.0000 |
| VASP | r2scan+rvv10 | 600 | Ca1F2 | 13.219 | 29 | −30.17707 | 0.015 | 0.0000 |
| VASP | r2scan+rvv10 (spin) | 500 | Ca4F8 | 12.305 | 12 | −120.42224 |  | 0.0464 |
| VASP | r2scan+rvv10 | 600 | Ca4F8 | 12.062 | 10 | −120.42164 | −0.067 | 0.0078 |
| VASP | r2scan+rvv10 | 600 | Ca4F8 | 12.062 | 36 | −120.42181 | −0.010 | 0.0057 |
| VASP | r2scan+rvv10 (spin) | 500 | Ca2F4 | 15.940 | 12 | −59.77253 |  | 0.0643 |
| VASP | r2scan+rvv10 | 600 | Ca2F4 | 15.615 | 9 | −59.76114 | 0.025 | 0.0021 |
| VASP | r2scan+rvv10 | 600 | Ca2F4 | 15.615 | 33 | −59.76117 | 0.016 | 0.0021 |
| VASP | r2scan+rvv10 (spin) | 500 | Ca1Bi2F12 | 16.024 | 13 | −198.08454 |  | 0.2641 |
| VASP | r2scan+rvv10 | 600 | Ca1Bi2F12 | 14.692 | 10 | −198.15473 | −0.063 | 0.0113 |
| VASP | r2scan+rvv10 | 600 | Ca1Bi2F12 | 14.692 | 46 | −198.15625 | −0.048 | 0.0113 |
| VASP | r2scan+rvv10 (spin) | 500 | F12Ca1Sb2 | 15.554 | 13 | −138.96234 |  | 0.0898 |
| VASP | r2scan+rvv10 | 600 | F12Ca1Sb2 | 14.221 | 10 | −139.02087 | 0.079 | 0.0330 |
| VASP | r2scan+rvv10 | 600 | F12Ca1Sb2 | 14.221 | 56 | −139.02178 | 0.066 | 0.0334 |
| VASP | r2scan+rvv10 (spin) | 500 | Ca2Ta2F14 | 12.039 | 11 | −232.84508 |  | 0.0860 |
| VASP | r2scan+rvv10 | 600 | Ca2Ta2F14 | 11.824 | 8 | −232.84638 | 0.017 | 0.0108 |
| VASP | r2scan+rvv10 | 600 | Ca2Ta2F14 | 11.824 | 38 | −232.84658 | 0.040 | 0.0109 |
